# Powder patterns and thermal motion: TlPPo3, polymorph S4

DFT here is VASP in r²SCAN+rVV10.

The nominal charges in TlPPo3 are Tl +1, P +5 and Po -2.

Conventional cell of polymorph S4 in DFT, without thermal expansion
| Space group | a (Å) | b | c | α (°) | β | γ |
| --- | --- | --- | --- | --- | --- | --- |
| P1 | 6.528 | 12.995 | 16.754 | 90.3 | 96.3 | 90.2 |

Its highest X-ray peaks from 2θ = 3.1° to 70°, simulated for a wavelength of 1.5406 Å and lines 0.12° wide, each given by the reflection that adds the most at its top, and how far PET-MAD's own cell would shift that
| h k l | d (Å) | 2θ (°) | Peak's height (highest = 100) | Shift in 2θ (°) |
| --- | --- | --- | --- | --- |
| 0 0 1 | 16.651 | 5.30 | 23 | 0.03 |
| 0 0 5 | 3.330 | 26.75 | 75 | 0.17 |
| 0 4 0 | 3.249 | 27.43 | 100 | −0.22 |
| 2 −2 0 | 2.907 | 30.73 | 24 | −0.22 |
| 0 4 −5 | 2.332 | 38.58 | 28 | 0.08 |
| 0 4 5 | 2.319 | 38.80 | 28 | −0.15 |

Limits and warnings
Texture, absorption, anomalous scattering and diffuse scattering are left out.
No thermal factors or expansion could be calculated for S4, since too many of its interpolated phonons in PET-MAD are imaginary.
No neutron scattering length is tabulated for Po in pymatgen, so there is no neutron pattern.

Potential
The potential here is PET-MAD (pet-mad-s v1.6.0), an open one that learned r²SCAN and covers these elements. It has no spin–orbit coupling, and no bar covers that. Po is given a mass of 208.98, and the heat and damage of radioactive decay are left out.


DFT did not finish relaxing S4, so its peaks' angles, and their shifts in PET-MAD's cell, are for a cell that isn't at DFT's
  minimum.